# Powder patterns and thermal motion: CuBPbBr7, polymorph S11

DFT here is VASP in r²SCAN+rVV10.

The nominal charges in CuBPbBr7 are Cu +2, B +3, Pb +2 and Br -1.

Conventional cell of polymorph S11 in DFT, without thermal expansion
| Space group | a (Å) | b | c | α (°) | β | γ |
| --- | --- | --- | --- | --- | --- | --- |
| P1 | 4.210 | 6.123 | 23.704 | 93.7 | 90.0 | 96.3 |

Its highest X-ray peaks from 2θ = 3.1° to 70°, simulated for a wavelength of 1.5406 Å and lines 0.12° wide, each given by the reflection that adds the most at its top, and how far the learned potential's own cell would shift that
| h k l | d (Å) | 2θ (°) | Peak's height (highest = 100) | Shift in 2θ (°) |
| --- | --- | --- | --- | --- |
| 0 0 1 | 23.654 | 3.73 | 68 | −0.03 |
| 0 0 2 | 11.827 | 7.47 | 100 | −0.06 |
| 1 −1 4 | 3.144 | 28.37 | 34 | −0.04 |
| −1 1 4 | 3.055 | 29.21 | 31 | 0.10 |
| 0 2 −1 | 3.037 | 29.39 | 47 | 0.19 |
| 0 2 −2 | 2.988 | 29.88 | 31 | 0.19 |

Mean square displacements in S11 at 300 K, in the learned potential (Å²)
| B | Cu | Br | Pb |
| --- | --- | --- | --- |
| 0.0420 | 0.0290 | 0.0488 | 0.0372 |

Limits and warnings
Texture, absorption, anomalous scattering and diffuse scattering are left out.
No thermal expansion could be calculated for S11, so its cell is the static one, and a warm sample's lines would shift.
The neutron pattern is the nuclei's alone, with no magnetic lines.
Neutrons are strongly absorbed by natural B, and that absorption is left out.
In S11 44% of the rms force at 300 K isn't harmonic, so its values at that temperature and above are rough.
No separate long-range electric term is added to the phonons, so the splitting of longitudinal from transverse optical modes is missing at Γ and rough near it.




Further known sources of error: the form of the fit or interpolation.